# Thermal expansion and heat capacity: MnVFeCl8, polymorph S30

The nominal charges in MnVFeCl8 are Mn +2, V +4, Fe +2 and Cl -1.

Thermal expansion and heat capacity of polymorph S30, from harmonic phonons in the learned potential
| At 300 K | Value | Error bar | The bar covers |
| --- | --- | --- | --- |
| Volume expansion, first order (10⁻⁶/K) | 67.7 | ±3.1 | supercell, mesh and strain; the two theories |
| Volume expansion, quasi-harmonic over volume (10⁻⁶/K) | 70.8 | ±3.2 | the two theories; the fit's range |
| Grüneisen parameter, αBV/Cv | 0.74 | ±0.03 | supercell, mesh and strain; the two theories |
| Cp (J/(K mol of atoms)) | 23.47 | ±0.04 | supercell, mesh and strain; the expansion's bar |
| Vibrational entropy (J/(K mol of atoms)) | 32.09 | ±0.01 | supercell, mesh and strain |
| Static bulk modulus (GPa) | 18.4 | ±0.1 | supercell, mesh and strain |
| Bulk modulus, quasi-harmonic over volume (GPa) | 15.9 | ±0.1 | the fit's range |
| Cp (J/(g K)) | 0.580 | ±0.001 | supercell, mesh and strain; the expansion's bar |
| Debye temperature of the hot limit, from the mean square frequency (K) | 387 | not calculated | nothing |

Linear expansion of S30 at 300 K, to first order (10⁻⁶/K)
| Run | Along a | Along b | Along c | Least principal value | Middle | Greatest |
| --- | --- | --- | --- | --- | --- | --- |
| Main | 4.2 | 30.0 | 26.7 | 1.4 | 23.4 | 42.8 |
| Repeated with other settings | 3.9 | 29.9 | 27.0 | 0.8 | 23.3 | 43.5 |

Against temperature
| T (K) | Volume expansion, first order (10⁻⁶/K) | Volume expansion, quasi-harmonic over volume (10⁻⁶/K) | Cp, first order (J/(g K)) | Bulk modulus, quasi-harmonic over volume (GPa) |
| --- | --- | --- | --- | --- |
| 100 | 50.8 | 52.4 | 0.356 | 17.4 |
| 200 | 64.0 | 66.4 | 0.526 | 16.6 |
| 300 | 67.7 | 70.8 | 0.580 | 15.9 |
| 400 | 69.1 | 72.7 | 0.604 | 15.2 |
| 600 | 70.2 | 73.7 | 0.627 | 14.0 |

Sources of the error bar on the first-order volume expansion of S30, added in quadrature
| Source | Arithmetic | Change (10⁻⁶/K) |
| --- | --- | --- |
| supercell, mesh and strain | 67.71 − 67.66 | 0.05 |
| the two theories | 70.80 − 67.66 | 3.14 |

Limits and warnings
No bar covers anharmonicity beyond the quasi-harmonic level or the functional's error.
The potential has no spins, so magnetic order, its heat capacity and its coupling to the lattice are left out.
For Mn in S30 41% of the rms force isn't harmonic at 600 K, so that element's motion is rough from there.
No separate long-range electric term is added to the phonons, so the splitting of longitudinal from transverse optical modes is missing at Γ and rough near it.
Values above room temperature assume that the phase survives.

Wall time and hardware
The relaxation and the phonons at rest, under strain and at each volume, with their tests, in the learned potential, for S30 (44 atoms in the cell): 73 s on one H100 and 20 CPU cores, both shared with up to five other calculations.
